# Searches of neighbouring compositions: Na3Li3In3Ga3Cu4C4

DFT here is VASP in r²SCAN+rVV10. “The potential” is a learned interatomic potential.

Na2LiIn3, as DFT relaxed it:
C2/m; a 16.705, b 5.086, c 7.051, α 90.0, β 114.8, γ 90.0
Na 4i 0.247 0.000 0.126
Na 4i 0.083 0.500 0.450
Li 4i 0.078 0.000 0.194
In 4i 0.085 0.500 0.970
In 4i 0.079 0.000 0.711
In 4i 0.243 0.000 0.614
Na has 9 neighbours at 3.06–3.47 Å (uncounted ones from 3.52); Li has 8 neighbours at 2.88–3.10 Å; In has 12 neighbours at 2.97–3.66 Å (uncounted ones from 3.41).

The relaxation of Na2LiIn3 on the coarser k-mesh, printed by the script:
step   energy/eV  volume/Å³  force/(eV/Å)  pressure/GPa  cycles
   1  -157.90348    269.578        0.0342         0.125      12
   2  -157.89658    275.006        0.0658        -0.708      29
   3  -157.90766    271.228        0.0392        -0.042      14
   4  -157.90835     271.55        0.0104        -0.019      12
   5  -157.90776    272.137        0.0164        -0.166      14
   6  -157.90828    271.881        0.0072        -0.118      14

VASP's OSZICAR for Na2LiIn3, on the final 7×5×5 k-mesh:
       N       E                     dE             d eps       ncg     rms          rms(c)
DAV:   1    -0.157910239950E+03   -0.15791E+03   -0.31514E+00 23920   0.173E+01    0.311E+00
DAV:   2    -0.157924350130E+03   -0.14110E-01   -0.28489E-01 25912   0.109E+01    0.222E+00
DAV:   3    -0.157932730894E+03   -0.83808E-02   -0.77772E-02 26184   0.484E+00    0.610E-01
DAV:   4    -0.157933756452E+03   -0.10256E-02   -0.11104E-02 26736   0.209E+00    0.127E-01
DAV:   5    -0.157933973295E+03   -0.21684E-03   -0.14018E-03 26752   0.592E-01    0.626E-02
DAV:   6    -0.157934100496E+03   -0.12720E-03   -0.28232E-04 26688   0.215E-01    0.139E-02
DAV:   7    -0.157934144646E+03   -0.44150E-04   -0.35186E-05 20712   0.130E-01    0.898E-03
DAV:   8    -0.157934145384E+03   -0.73784E-06   -0.96780E-06 12840   0.675E-02
   1 F= -.15793415E+03 E0= -.15792983E+03  d E =-.863069E-02

LiGaCu, as DFT relaxed it:
Pmmn (origin choice 1); a 4.181, b 4.247, c 8.651, α 90.0, β 90.0, γ 90.0
Li 2a 0.000 0.000 0.673
Li 2b 0.500 0.000 0.839
Ga 2b 0.500 0.000 0.156
Ga 2b 0.000 0.500 0.501
Cu 2a 0.500 0.500 0.995
Cu 2a 0.000 0.000 0.332
Li has 9 or 14 neighbours at 2.52–2.98 Å (uncounted ones from 2.94); Ga has 9 neighbours at 2.47–2.94 Å (uncounted ones from 2.96, among them Ga); Cu has 14 neighbours at 2.47–2.98 Å.

The relaxation of LiGaCu on the coarser k-mesh, printed by the script:
step   energy/eV  volume/Å³  force/(eV/Å)  pressure/GPa  cycles
   1  -105.08485    157.549        0.1093        -2.122      25
   2  -105.11046    154.419        0.1126        -0.209      13
   3  -105.11761    153.846        0.0137        -0.178      13
   4  -105.11784    153.263        0.0138         0.158      12
   5  -105.14228    153.263        0.1322          0.22      20
   6  -105.14935    153.783         0.016         -0.09      13
   7  -105.14957    153.635        0.0129         0.014      15

VASP's OSZICAR for LiGaCu, on the final 8×8×4 k-mesh:
       N       E                     dE             d eps       ncg     rms          rms(c)
DAV:   1    -0.105397525780E+03   -0.10540E+03   -0.32010E+00 15728   0.244E+01    0.698E+00
DAV:   2    -0.105486092541E+03   -0.88567E-01   -0.31362E+00 13776   0.354E+01    0.778E+00
DAV:   3    -0.105138814593E+03    0.34728E+00   -0.82561E-01 13208   0.152E+01    0.339E+00
DAV:   4    -0.105189455937E+03   -0.50641E-01   -0.47032E-01 18456   0.665E+00    0.309E+00
DAV:   5    -0.105172856540E+03    0.16599E-01   -0.16667E-01 16176   0.392E+00    0.407E+00
DAV:   6    -0.105178547299E+03   -0.56908E-02   -0.28088E-02 15760   0.953E-01    0.535E+00
DAV:   7    -0.105160989755E+03    0.17558E-01   -0.60806E-02 15136   0.402E+00    0.312E+00
DAV:   8    -0.105160381044E+03    0.60871E-03   -0.16933E-02 16992   0.763E-01    0.147E+00
DAV:   9    -0.105159764212E+03    0.61683E-03   -0.16356E-03 15592   0.250E-01    0.707E-01
DAV:  10    -0.105159468285E+03    0.29593E-03   -0.87360E-04 14752   0.506E-01    0.825E-01
DAV:  11    -0.105158948815E+03    0.51947E-03   -0.62437E-04 14264   0.153E-01    0.551E-01
DAV:  12    -0.105159185279E+03   -0.23646E-03   -0.14351E-04 12408   0.110E-01    0.231E-01
DAV:  13    -0.105159107590E+03    0.77690E-04   -0.25926E-05 11528   0.480E-02    0.635E-02
DAV:  14    -0.105159062536E+03    0.45053E-04   -0.51410E-06  9944   0.170E-02    0.660E-02
DAV:  15    -0.105159087367E+03   -0.24830E-04   -0.13740E-06  8304   0.126E-02    0.113E-02
DAV:  16    -0.105159081454E+03    0.59130E-05   -0.81522E-07  7872   0.625E-03    0.359E-03
DAV:  17    -0.105159082343E+03   -0.88951E-06   -0.36590E-07  7952   0.449E-03
   1 F= -.10515908E+03 E0= -.10514959E+03  d E =-.189779E-01

NaC, as DFT relaxed it:
P1; a 4.267, b 7.427, c 17.321, α 83.8, β 83.0, γ 90.0
Na 0.562 0.111 0.425
Na 0.426 0.047 0.695
Na 0.427 0.542 0.696
Na 0.129 0.899 0.287
Na 0.704 0.184 0.140
Na 0.857 0.759 0.835
Na 0.562 0.611 0.424
Na 0.997 0.328 0.558
Na 0.128 0.394 0.288
Na 0.696 0.682 0.148
Na 0.850 0.257 0.844
Na 0.992 0.827 0.559
C 0.437 0.889 0.991
C 0.603 0.055 0.992
C 0.104 0.222 0.992
C 0.104 0.889 0.991
C 0.938 0.722 0.991
C 0.938 0.055 0.992
C 0.437 0.222 0.992
C 0.603 0.389 0.991
C 0.104 0.556 0.991
C 0.938 0.389 0.991
C 0.437 0.556 0.991
C 0.603 0.722 0.991
Na has 0 or 6 C at 2.76–3.30 Å; C–C contacts of 1.42–1.43 Å.
Some Na atoms lie among other Na atoms, away from the carbon sheet. Such a cell may have separated into metal and carbon, so its energy needn't be one phase's.

The relaxation of NaC on the coarser k-mesh, printed by the script:
step   energy/eV  volume/Å³  force/(eV/Å)  pressure/GPa  cycles
   1  -157.16515    538.132        0.4785        -0.066      15
   2  -157.17489    546.433        0.4763        -0.201      15
   3  -157.20076    553.608        0.4437        -0.117      16
   4  -157.22462    558.978        0.2003         0.138      15
   5  -157.23042    553.895        0.0578         0.011      14
   6  -157.23114    554.009        0.0291        -0.015      16
   7  -157.29943    554.009         0.762         0.046      12
   8  -157.31018    545.411        0.7541         0.195      13
   9  -157.34849    539.908        0.2323         0.059      13
  10  -157.35556    540.127        0.1295        -0.117      13
  11  -157.35993    541.506        0.0213        -0.045      13

VASP's OSZICAR for NaC, on the final 8×5×2 k-mesh:
       N       E                     dE             d eps       ncg     rms          rms(c)
DAV:   1    -0.157646156632E+03   -0.15765E+03   -0.50123E+00  8320   0.127E+01    0.191E+00
DAV:   2    -0.157599165639E+03    0.46991E-01   -0.34710E+00  9608   0.355E+00    0.140E+00
DAV:   3    -0.157391607770E+03    0.20756E+00   -0.10036E+00  9216   0.140E+00    0.596E-01
DAV:   4    -0.157382329336E+03    0.92784E-02   -0.66497E-02  9320   0.122E+00    0.159E-01
DAV:   5    -0.157379897991E+03    0.24313E-02   -0.45262E-03 10440   0.281E-01    0.752E-02
DAV:   6    -0.157377609088E+03    0.22889E-02   -0.89685E-04 10144   0.144E-01    0.208E-02
DAV:   7    -0.157376807375E+03    0.80171E-03   -0.17136E-04 10008   0.697E-02    0.110E-02
DAV:   8    -0.157376566540E+03    0.24084E-03   -0.34864E-05  9088   0.293E-02    0.538E-03
DAV:   9    -0.157376186065E+03    0.38048E-03   -0.90123E-06  6776   0.161E-02    0.177E-03
DAV:  10    -0.157376174063E+03    0.12002E-04   -0.10746E-06  5168   0.803E-03    0.604E-04
DAV:  11    -0.157376172978E+03    0.10849E-05   -0.39384E-07  5112   0.409E-03
   1 F= -.15737617E+03 E0= -.15735993E+03  d E =-.324933E-01

NaLiC2, as DFT relaxed it:
C2/c; a 14.853, b 4.051, c 7.894, α 90.0, β 106.0, γ 90.0
Na 8f 0.574 0.222 0.940
Li 8f 0.802 0.815 0.195
C 8f 0.539 0.280 0.235
C 8f 0.750 0.839 0.435
Na has 7 C at 2.54–2.76 Å; Li has 5 C at 2.22–2.43 Å; C–C contacts of 1.25 Å.

The relaxation of NaLiC2 on the coarser k-mesh, printed by the script:
step   energy/eV  volume/Å³  force/(eV/Å)  pressure/GPa  cycles
   1  -107.90671    230.595        0.3704        -0.741      10
   2  -107.90666    226.012        0.3935        -0.012      10
   3  -107.91304    228.416        0.0175        -0.107      12
   4  -107.91252    228.115         0.041        -0.044      11
   5  -107.91334    228.194        0.0277         -0.03      12
   6  -107.91351    228.292        0.0076        -0.078      14

VASP's OSZICAR for NaLiC2, on the final 6×3×3 k-mesh:
       N       E                     dE             d eps       ncg     rms          rms(c)
DAV:   1    -0.107918938000E+03   -0.10792E+03   -0.25118E+00  3280   0.117E+01    0.206E+00
DAV:   2    -0.107915192807E+03    0.37452E-02   -0.11408E-01  3744   0.267E+00    0.107E+00
DAV:   3    -0.107914597177E+03    0.59563E-03   -0.12931E-02  3984   0.107E+00    0.232E-01
DAV:   4    -0.107914564175E+03    0.33002E-04   -0.19077E-03  3688   0.253E-01    0.495E-02
DAV:   5    -0.107914234863E+03    0.32931E-03   -0.42416E-04  3920   0.133E-01    0.220E-02
DAV:   6    -0.107914042262E+03    0.19260E-03   -0.84853E-05  3792   0.673E-02    0.892E-03
DAV:   7    -0.107913964811E+03    0.77451E-04   -0.15206E-05  3504   0.273E-02    0.752E-03
DAV:   8    -0.107913957267E+03    0.75437E-05   -0.11613E-05  3184   0.162E-02    0.286E-03
DAV:   9    -0.107913948891E+03    0.83763E-05   -0.14153E-06  1776   0.895E-03    0.122E-03
DAV:  10    -0.107913954535E+03   -0.56438E-05   -0.51521E-07  1752   0.526E-03    0.599E-04
DAV:  11    -0.107913956419E+03   -0.18844E-05   -0.13603E-07  1752   0.338E-03
   1 F= -.10791396E+03 E0= -.10791396E+03  d E =-.232353E-37

Li2GaCu, as DFT relaxed it:
F-43m; a 5.936, b 5.936, c 5.936, α 90.0, β 90.0, γ 90.0
Li 4d 0.250 0.250 0.750
Li 4b 0.500 0.000 0.000
Ga 4a 0.000 0.000 0.000
Cu 4c 0.250 0.250 0.250
Li has 8 or 14 neighbours at 2.57–2.97 Å (uncounted ones from 2.97); Ga has 14 neighbours at 2.57–2.97 Å; Cu has 14 neighbours at 2.57–2.97 Å.

The relaxation of Li2GaCu on the coarser k-mesh, printed by the script:
step  energy/eV  volume/Å³  force/(eV/Å)  pressure/GPa  cycles
   1  -30.59267     52.818             0        -0.706      13
   2  -30.59304     51.769             0         0.601      11
   3  -30.59392     52.282             0        -0.039      12

VASP's OSZICAR for Li2GaCu, on the final 10×10×10 k-mesh:
       N       E                     dE             d eps       ncg     rms          rms(c)
DAV:   1    -0.308923366381E+02   -0.30892E+02   -0.22975E+00  3992   0.187E+01    0.697E+00
DAV:   2    -0.308933032061E+02   -0.96657E-03   -0.45819E+00  3452   0.254E+01    0.579E+00
DAV:   3    -0.306155128847E+02    0.27779E+00   -0.18452E+00  4028   0.154E+01    0.274E+00
DAV:   4    -0.306196619555E+02   -0.41491E-02   -0.74295E-02  3232   0.165E+00    0.254E+00
DAV:   5    -0.306203702261E+02   -0.70827E-03   -0.36388E-02  3844   0.205E+00    0.164E+00
DAV:   6    -0.306238927921E+02   -0.35226E-02   -0.12888E-02  3484   0.154E+00    0.551E+00
DAV:   7    -0.306191137571E+02    0.47790E-02   -0.32780E-03  3108   0.791E-01    0.774E-01
DAV:   8    -0.306190149325E+02    0.98825E-04   -0.33790E-04  3364   0.207E-01    0.740E-01
DAV:   9    -0.306189204472E+02    0.94485E-04   -0.37696E-04  4056   0.231E-01    0.439E-01
DAV:  10    -0.306188560022E+02    0.64445E-04   -0.51956E-05  3576   0.718E-02    0.608E-02
DAV:  11    -0.306188323779E+02    0.23624E-04   -0.64512E-05  3596   0.101E-01    0.280E-02
DAV:  12    -0.306188260196E+02    0.63583E-05   -0.56052E-06  3192   0.195E-02    0.654E-03
DAV:  13    -0.306188260469E+02   -0.27397E-07   -0.11965E-06  1556   0.155E-02
   1 F= -.30618826E+02 E0= -.30616091E+02  d E =-.547061E-02

LiIn, as DFT relaxed it:
Pnma; a 5.161, b 4.859, c 6.238, α 90.0, β 90.0, γ 90.0
Li 4c 0.909 0.250 0.373
In 4c 0.937 0.250 0.873
Li has 12 neighbours at 2.90–3.15 Å; In has 12 neighbours at 2.90–3.15 Å.

The relaxation of LiIn on the coarser k-mesh, printed by the script:
step   energy/eV  volume/Å³  force/(eV/Å)  pressure/GPa  cycles
   1  -108.06405    158.529        0.0258        -0.395       8
   2  -108.06606    155.378        0.0262         0.319      12
   3  -108.07031    155.836        0.0396         0.018      14
   4  -108.07239     157.24        0.0151        -0.246      17
   5  -108.07467    156.562        0.0139        -0.123      14
   6  -108.07446     156.41        0.0188        -0.114      12

VASP's OSZICAR for LiIn, on the final 7×7×6 k-mesh:
       N       E                     dE             d eps       ncg     rms          rms(c)
DAV:   1    -0.108042076280E+03   -0.10804E+03   -0.23005E+00 11168   0.259E+01    0.318E+00
DAV:   2    -0.108060177343E+03   -0.18101E-01   -0.22829E-01 12288   0.119E+01    0.220E+00
DAV:   3    -0.108071815646E+03   -0.11638E-01   -0.31223E-02 12224   0.431E+00    0.918E-01
DAV:   4    -0.108076024226E+03   -0.42086E-02   -0.59929E-03 12288   0.114E+00    0.772E-02
DAV:   5    -0.108076062092E+03   -0.37866E-04   -0.73677E-04 12232   0.579E-01    0.483E-02
DAV:   6    -0.108076131970E+03   -0.69877E-04   -0.21876E-04 12280   0.204E-01    0.302E-02
DAV:   7    -0.108076054605E+03    0.77365E-04   -0.15145E-05  8096   0.827E-02    0.527E-03
DAV:   8    -0.108076060424E+03   -0.58198E-05   -0.29647E-06  6072   0.768E-02    0.207E-03
DAV:   9    -0.108076061675E+03   -0.12506E-05   -0.18966E-06  5304   0.514E-02
   1 F= -.10807606E+03 E0= -.10807280E+03  d E =-.651692E-02

Na, as DFT relaxed it:
Im-3m; a 4.205, b 4.205, c 4.205, α 90.0, β 90.0, γ 90.0
Na 2a 0.000 0.000 0.000
Na has 14 neighbours at 3.64–4.20 Å.

The relaxation of Na on the coarser k-mesh, printed by the script:
step  energy/eV  volume/Å³  force/(eV/Å)  pressure/GPa  cycles
   1   -3.27931     37.258             0             0       9
   2   -3.27873     38.008             0        -0.197       9
   3   -3.27932     37.168             0         0.025       9

VASP's OSZICAR for Na, on the final 11×11×11 k-mesh:
       N       E                     dE             d eps       ncg     rms          rms(c)
DAV:   1    -0.328588613678E+01   -0.32859E+01   -0.24271E-01  4368   0.161E+00    0.312E-01
DAV:   2    -0.328300838521E+01    0.28778E-02   -0.80224E-03  4288   0.488E-01    0.134E-01
DAV:   3    -0.328247745771E+01    0.53093E-03   -0.20622E-03  4640   0.264E-01    0.180E-02
DAV:   4    -0.328225584812E+01    0.22161E-03   -0.58139E-05  4448   0.271E-02    0.248E-03
DAV:   5    -0.328220893366E+01    0.46914E-04   -0.11416E-06  4640   0.356E-03    0.113E-03
DAV:   6    -0.328220675527E+01    0.21784E-05   -0.56223E-08  4192   0.129E-03    0.141E-04
DAV:   7    -0.328220794574E+01   -0.11905E-05   -0.34957E-09  2816   0.321E-04    0.566E-05
DAV:   8    -0.328220942080E+01   -0.14751E-05   -0.33368E-10  2048   0.888E-05    0.324E-06
DAV:   9    -0.328220940524E+01    0.15566E-07   -0.34908E-11  1936   0.296E-05
   1 F= -.32822094E+01 E0= -.32813664E+01  d E =-.168593E-02

Li3Ga2Cu, as DFT relaxed it:
I41/amd (origin choice 1); a 4.230, b 4.230, c 18.159, α 90.0, β 90.0, γ 90.0
Li 8e 0.000 0.000 0.832
Li 4b 0.500 0.500 0.000
Ga 8e 0.000 0.500 0.580
Cu 4a 0.000 0.000 0.000
Li has 10 or 12 neighbours at 2.57–3.05 Å (uncounted ones from 2.99); Ga has 13 neighbours at 2.57–2.99 Å (uncounted ones from 3.09); Cu has 14 neighbours at 2.57–3.05 Å.

The relaxation of Li3Ga2Cu on the coarser k-mesh, printed by the script:
step  energy/eV  volume/Å³  force/(eV/Å)  pressure/GPa  cycles
   1  -93.03382    163.095         0.029        -0.347      17
   2  -93.02744    159.855        0.0302         0.872      14
   3  -93.03985    162.236        0.0203        -0.061      12
   4  -93.04064    162.198        0.0052         0.032      11
   5  -93.09577    162.198        0.1032        -0.048      17
   6  -93.08403    158.976        0.1012         1.203      17
   7  -93.09894    162.122        0.0264        -0.055      17
   8  -93.10097    162.181        0.0053         0.155      12
   9   -93.1004    162.761        0.0069        -0.251      15
  10  -93.10075    162.488        0.0018        -0.173      13

VASP's OSZICAR for Li3Ga2Cu, on the final 8×8×4 k-mesh:
       N       E                     dE             d eps       ncg     rms          rms(c)
DAV:   1    -0.935886539487E+02   -0.93589E+02   -0.41412E+00  9072   0.220E+01    0.798E+00
DAV:   2    -0.938561664667E+02   -0.26751E+00   -0.72741E+00  7952   0.336E+01    0.114E+01
DAV:   3    -0.931388113694E+02    0.71736E+00   -0.14359E+00  7768   0.137E+01    0.426E+00
DAV:   4    -0.931174251709E+02    0.21386E-01   -0.69556E-01 10696   0.716E+00    0.311E+00
DAV:   5    -0.931059304134E+02    0.11495E-01   -0.23598E-01  9120   0.397E+00    0.401E+00
DAV:   6    -0.931024767013E+02    0.34537E-02   -0.31603E-02  8624   0.610E-01    0.561E+00
DAV:   7    -0.931081635310E+02   -0.56868E-02   -0.21310E-02 10016   0.419E-01    0.320E+00
DAV:   8    -0.931069026771E+02    0.12609E-02   -0.15496E-03  8792   0.166E-01    0.124E+00
DAV:   9    -0.931067258957E+02    0.17678E-03   -0.12802E-04  7984   0.443E-02    0.106E+00
DAV:  10    -0.931061332722E+02    0.59262E-03   -0.18084E-04  8008   0.649E-02    0.220E-01
DAV:  11    -0.931062539503E+02   -0.12068E-03   -0.22357E-05  6952   0.234E-02    0.197E-01
DAV:  12    -0.931061695676E+02    0.84383E-04   -0.35463E-06  5736   0.102E-02    0.256E-02
DAV:  13    -0.931061750522E+02   -0.54846E-05   -0.78624E-07  4936   0.549E-03    0.379E-03
DAV:  14    -0.931061719476E+02    0.31046E-05   -0.57230E-07  4456   0.781E-03
   1 F= -.93106172E+02 E0= -.93100749E+02  d E =-.108457E-01

Li5Ga4, as DFT relaxed it:
P-3m1; a 4.310, b 4.310, c 8.206, α 90.0, β 90.0, γ 120.0
Li 2d 0.333 0.667 0.120
Li 2d 0.333 0.667 0.447
Li 1a 0.000 0.000 0.000
Ga 2d 0.333 0.667 0.778
Ga 2c 0.000 0.000 0.334
Li has 11 or 14 neighbours at 2.63–3.17 Å (uncounted ones from 3.10); Ga has 14 neighbours at 2.63–3.10 Å.

The relaxation of Li5Ga4 on the coarser k-mesh, printed by the script:
step  energy/eV  volume/Å³  force/(eV/Å)  pressure/GPa  cycles
   1  -67.50008    133.423        0.0829        -0.899      16
   2  -67.50438    130.773        0.0741         0.169      15
   3  -67.50569    131.508        0.0167             0      18
   4  -67.50582    131.977        0.0072         -0.21      13

VASP's OSZICAR for Li5Ga4, on the final 9×9×4 k-mesh:
       N       E                     dE             d eps       ncg     rms          rms(c)
DAV:   1    -0.675064017469E+02   -0.67506E+02   -0.21677E+00  5112   0.224E+01    0.678E+00
DAV:   2    -0.675120811892E+02   -0.56794E-02   -0.29317E-01  6256   0.763E+00    0.491E+00
DAV:   3    -0.675328993668E+02   -0.20818E-01   -0.17598E-01  6344   0.361E+00    0.394E+00
DAV:   4    -0.675334276142E+02   -0.52825E-03   -0.10635E-02  5256   0.833E-01    0.469E+00
DAV:   5    -0.675263252631E+02    0.71024E-02   -0.32616E-02  5472   0.464E+00    0.119E+00
DAV:   6    -0.675263712692E+02   -0.46006E-04   -0.11088E-02  4960   0.172E+00    0.834E-01
DAV:   7    -0.675263681713E+02    0.30979E-05   -0.93480E-04  6488   0.474E-01    0.354E-01
DAV:   8    -0.675264353489E+02   -0.67178E-04   -0.10735E-03  5424   0.773E-01    0.988E-01
DAV:   9    -0.675259352029E+02    0.50015E-03   -0.33237E-04  6712   0.336E-01    0.274E-01
DAV:  10    -0.675259357386E+02   -0.53567E-06   -0.18993E-04  5440   0.160E-01    0.544E-02
DAV:  11    -0.675258925068E+02    0.43232E-04   -0.34526E-05  5576   0.945E-02    0.448E-02
DAV:  12    -0.675258760119E+02    0.16495E-04   -0.67111E-05  5120   0.110E-01    0.400E-02
DAV:  13    -0.675258936200E+02   -0.17608E-04   -0.18415E-05  5000   0.500E-02    0.416E-02
DAV:  14    -0.675258834606E+02    0.10159E-04   -0.94090E-07  3312   0.318E-02    0.876E-03
DAV:  15    -0.675258813874E+02    0.20732E-05   -0.17496E-06  3112   0.208E-02
   1 F= -.67525881E+02 E0= -.67522579E+02  d E =-.660547E-02

Li2Ga, as DFT relaxed it:
Cmcm; a 4.499, b 9.356, c 4.309, α 90.0, β 90.0, γ 90.0
Li 4c 0.000 0.589 0.250
Li 4c 0.000 0.760 0.750
Ga 4c 0.000 0.923 0.250
Li has 8 or 13 neighbours at 2.64–3.12 Å (uncounted ones from 3.12); Ga has 14 neighbours at 2.59–3.13 Å.

The relaxation of Li2Ga on the coarser k-mesh, printed by the script:
step  energy/eV  volume/Å³  force/(eV/Å)  pressure/GPa  cycles
   1  -40.09211     91.761        0.0396        -0.465      22
   2  -40.09332     89.938        0.0316         0.238      10
   3  -40.09461     90.507         0.012        -0.088      10
   4  -40.09458      90.68        0.0142        -0.146      10

VASP's OSZICAR for Li2Ga, on the final 8×8×7 k-mesh:
       N       E                     dE             d eps       ncg     rms          rms(c)
DAV:   1    -0.401058708709E+02   -0.40106E+02   -0.13067E+00 12856   0.899E+00    0.523E+00
DAV:   2    -0.401024914513E+02    0.33794E-02   -0.10688E-01 14072   0.367E+00    0.386E+00
DAV:   3    -0.401101475410E+02   -0.76561E-02   -0.21010E-02 14104   0.858E-01    0.285E+00
DAV:   4    -0.401202273762E+02   -0.10080E-01   -0.11393E-02 11888   0.971E-01    0.639E+00
DAV:   5    -0.401100833603E+02    0.10144E-01   -0.91859E-03 13176   0.629E-01    0.190E+00
DAV:   6    -0.401098423557E+02    0.24100E-03   -0.34362E-04 11256   0.801E-02    0.121E+00
DAV:   7    -0.401095872022E+02    0.25515E-03   -0.16726E-05 10552   0.329E-02    0.590E-01
DAV:   8    -0.401094910994E+02    0.96103E-04   -0.38687E-06 10288   0.223E-02    0.214E-01
DAV:   9    -0.401094395062E+02    0.51593E-04   -0.79376E-07  8440   0.810E-03    0.373E-02
DAV:  10    -0.401094315129E+02    0.79932E-05   -0.18007E-07  8192   0.484E-03    0.856E-03
DAV:  11    -0.401094287418E+02    0.27711E-05   -0.65722E-08  7568   0.301E-03    0.543E-04
DAV:  12    -0.401094287769E+02   -0.35042E-07   -0.23054E-08  6480   0.213E-03
   1 F= -.40109429E+02 E0= -.40103854E+02  d E =-.111491E-01

Cu, as DFT relaxed it:
Fm-3m; a 3.561, b 3.561, c 3.561, α 90.0, β 90.0, γ 90.0
Cu 4a 0.000 0.000 0.000
Cu has 12 neighbours at 2.52 Å.

The relaxation of Cu on the coarser k-mesh, printed by the script:
step  energy/eV  volume/Å³  force/(eV/Å)  pressure/GPa  cycles
   1  -10.55191     11.454             0         -2.73       8
   2  -10.55364     11.261             0        -0.175      11
   3  -10.54622     11.261             0         0.394       8
   4  -10.54627     11.286             0        -0.132      12

VASP's OSZICAR for Cu, on the final 16×16×16 k-mesh:
       N       E                     dE             d eps       ncg     rms          rms(c)
DAV:   1    -0.106254197236E+02   -0.10625E+02   -0.66553E-01  6004   0.853E+00    0.321E+00
DAV:   2    -0.105714292750E+02    0.53990E-01   -0.10028E+00  7188   0.109E+01    0.164E+00
DAV:   3    -0.105464855566E+02    0.24944E-01   -0.16833E-01  7212   0.416E+00    0.105E-01
DAV:   4    -0.105470247595E+02   -0.53920E-03   -0.15922E-03  7096   0.243E-01    0.528E-02
DAV:   5    -0.105470384967E+02   -0.13737E-04   -0.20643E-05  6568   0.570E-02    0.272E-02
DAV:   6    -0.105470282633E+02    0.10233E-04   -0.45987E-05  7140   0.574E-02    0.409E-03
DAV:   7    -0.105470285836E+02   -0.32034E-06   -0.86346E-07  6912   0.887E-03    0.235E-03
DAV:   8    -0.105470286422E+02   -0.58547E-07   -0.22245E-08  4144   0.131E-03
   1 F= -.10547029E+02 E0= -.10546275E+02  d E =-.150813E-02

C, as DFT relaxed it:
R-3m; a 2.455, b 2.455, c 9.983, α 90.0, β 90.0, γ 120.0
C 6c 0.333 0.667 0.833
C–C contacts of 1.42 Å.

The relaxation of C on the coarser k-mesh, printed by the script:
step  energy/eV  volume/Å³  force/(eV/Å)  pressure/GPa  cycles
   1  -19.74072     18.795        0.0111        -0.225       6
   2   -19.7448     18.413        0.0983        -0.179       8
   3  -19.75034     17.425        0.1488         0.029       8
   4  -19.75082     17.332        0.0632        -0.023       6
   5  -19.75098     17.366        0.0048         -0.03       7

VASP's OSZICAR for C, on the final 17×16×10 k-mesh:
       N       E                     dE             d eps       ncg     rms          rms(c)
DAV:   1    -0.197526314751E+02   -0.19753E+02   -0.26505E-01 47522   0.656E+00    0.392E-01
DAV:   2    -0.197511482761E+02    0.14832E-02   -0.40661E-03 69217   0.468E-01    0.231E-01
DAV:   3    -0.197507218018E+02    0.42647E-03   -0.12704E-03 58042   0.246E-01    0.281E-02
DAV:   4    -0.197507253063E+02   -0.35045E-05   -0.35752E-05 62690   0.428E-02    0.120E-02
DAV:   5    -0.197507258165E+02   -0.51013E-06   -0.63658E-07 57149   0.654E-03
   1 F= -.19750726E+02 E0= -.19750697E+02  d E =-.580287E-04

The lowest states of the two searches for NaLiC2, in the potential:
group  atoms  Å³/atom  meV/atom
C2/c      16    14.41       0.0
C2/c      16    14.42       0.0
P21/c     16    14.46       0.1
Pnma      16    12.87       1.0
Pnma      16    12.87       1.0
P1        32    14.53       2.2
P-1       24    14.48       2.3
P1        24    14.59       2.6
P1        32    14.54       3.4
P21/c     16    13.08       3.6
P-1       24    14.53       4.0
P-1       48    13.19       4.7

The lowest of them:
C2/c; a 14.905, b 4.064, c 7.909, α 90.0, β 105.7, γ 90.0
Na 8f 0.575 0.223 0.940
Li 8f 0.802 0.810 0.196
C 8f 0.540 0.279 0.237
C 8f 0.750 0.839 0.435
Na has 7 C at 2.55–2.78 Å; Li has 5 C at 2.22–2.46 Å; C–C contacts of 1.26 Å.

The lowest states of the two searches for NaLiIn3Ga3Cu4, in the potential:
group  atoms  Å³/atom  meV/atom
P1        24    16.90       0.0
P1        24    16.90       0.7
P1        24    16.96       1.6
P1        24    16.96       1.8
P1        24    16.93       5.6
P1        24    16.93       7.4
P1        12    17.53      24.6
P1        24    17.84      25.0
P1        12    17.53      25.1
P1        24    17.55      26.2
P1        12    17.55      26.5
Cm        48    17.44      26.8

The lowest of them:
P1; a 6.407, b 8.516, c 8.549, α 60.4, β 89.8, γ 89.9
Na 0.996 0.022 0.983
Na 0.500 0.010 0.992
Li 0.464 0.513 0.493
Li 0.456 0.522 0.990
In 0.752 0.809 0.786
In 0.738 0.415 0.801
In 0.747 0.819 0.395
In 0.728 0.203 0.592
In 0.747 0.615 0.188
In 0.750 0.218 0.200
Ga 0.033 0.479 0.522
Ga 0.245 0.654 0.169
Ga 0.247 0.197 0.181
Ga 0.267 0.369 0.818
Ga 0.243 0.845 0.798
Ga 0.248 0.837 0.356
Cu 0.056 0.674 0.656
Cu 0.053 0.351 0.326
Cu 0.039 0.514 0.990
Cu 0.034 0.015 0.497
Cu 0.444 0.019 0.493
Cu 0.449 0.683 0.658
Cu 0.446 0.353 0.322
Cu 0.254 0.192 0.633
Na has 14 neighbours at 3.05–3.47 Å; Li has 11 neighbours at 2.44–2.98 Å; In has 11 or 12 neighbours at 2.70–3.47 Å (uncounted ones from 3.17); Ga has 7 to 11 neighbours at 2.40–3.22 Å (uncounted ones from 2.94); Cu has 10 or 11 neighbours at 2.40–3.10 Å.

The lowest states of the two searches for NaC, in the potential:
group    atoms  Å³/atom  meV/atom
P1          24    22.42       0.0
P1          24    22.45       0.2
P-1         64    23.77       1.7
C2/c        32    23.87       2.1
Cm          16    23.93       2.2
Cmcm        16    23.93       2.3
I41/acd     16    17.59      51.9
Immm         4    17.49      52.6
C2/m        16    17.53      54.1
Cmce         8    17.56      55.5
P21/c        8    17.45      55.9
P-1         12    17.46      56.1

The lowest of them:
P1; a 4.266, b 7.426, c 17.219, α 96.2, β 97.1, γ 90.0
Na 0.012 0.111 0.575
Na 0.878 0.045 0.304
Na 0.878 0.541 0.304
Na 0.582 0.899 0.713
Na 0.155 0.182 0.855
Na 0.311 0.759 0.168
Na 0.013 0.612 0.576
Na 0.446 0.328 0.441
Na 0.581 0.394 0.713
Na 0.148 0.680 0.849
Na 0.309 0.258 0.162
Na 0.445 0.827 0.440
C 0.573 0.889 0.009
C 0.406 0.056 0.009
C 0.906 0.223 0.009
C 0.906 0.889 0.009
C 0.072 0.723 0.009
C 0.072 0.056 0.009
C 0.572 0.223 0.009
C 0.406 0.389 0.009
C 0.906 0.556 0.009
C 0.072 0.389 0.009
C 0.573 0.556 0.009
C 0.406 0.723 0.009
Na has 0 or 6 C at 2.80–3.33 Å; C–C contacts of 1.42–1.43 Å.
Some Na atoms lie among other Na atoms, away from the carbon sheet. Such a cell may have separated into metal and carbon, so its energy needn't be one phase's.

The lowest states of the two searches for NaCuC2, in the potential:
group  atoms  Å³/atom  meV/atom
Cmmm      32    13.14       0.0
P1        32    13.14       0.1
Pnma      32    13.14       0.1
Pmc21     32    13.14       0.2
Cm        32    13.14       1.4
P1        64    13.24      16.2
P1        32    16.76      23.3
P1        64    16.73      25.1
P1        64    16.60      28.2
P1        32    16.68      28.2
P1        32    16.68      28.2
P1        64    16.26      28.6

The lowest of them:
Pm; a 4.968, b 4.289, c 19.727, α 90.0, β 90.0, γ 90.0
Na 1b 0.164 0.500 0.623
Na 1a 0.164 0.000 0.867
Na 1a 0.664 0.000 0.639
Na 1b 0.664 0.500 0.884
Na 1a 0.167 0.000 0.139
Na 1b 0.167 0.500 0.384
Na 1b 0.667 0.500 0.123
Na 1a 0.667 0.000 0.367
Cu 1b 0.915 0.500 0.753
Cu 1a 0.664 0.000 0.776
Cu 1b 0.414 0.500 0.753
Cu 1a 0.164 0.000 0.731
Cu 1a 0.167 0.000 0.276
Cu 1b 0.917 0.500 0.253
Cu 1a 0.667 0.000 0.231
Cu 1b 0.417 0.500 0.253
C 2c 0.164 0.834 0.003
C 2c 0.914 0.333 0.003
C 2c 0.664 0.833 0.003
C 2c 0.414 0.333 0.003
C 2c 0.915 0.333 0.503
C 2c 0.665 0.834 0.503
C 2c 0.415 0.333 0.503
C 2c 0.165 0.833 0.503
Na has 6 C at 2.76–3.29 Å; C–C contacts of 1.43 Å; Cu–Cu contacts of 2.48 Å.

The lowest states of the two searches for LiCuC2, in the potential:
group  atoms  Å³/atom  meV/atom
Cmmm      16    11.05       0.0
Cmmm      16    11.04       0.0
C2/m      16    11.05       0.6
C2/m      32    11.05       0.6
Cmmm      32    11.06       1.0
Pmma      32    11.07       2.0
P-1       24    10.99       6.5
P1        48    11.00      12.6
Pm        24    11.01      12.9
Cm        48    11.03      13.0
P-1       24    11.02      15.9
Cm        16    10.93      22.1

The lowest of them:
Cmmm; a 4.945, b 16.745, c 4.269, α 90.0, β 90.0, γ 90.0
Li 4j 0.000 0.615 0.500
Li 4i 0.000 0.866 0.000
Cu 4f 0.250 0.750 0.500
Cu 4i 0.500 0.778 0.000
C 4l 0.500 0.000 0.833
C 8o 0.250 0.000 0.333
C 4k 0.000 0.000 0.167
Li has 2 or 6 C at 2.35–2.40 Å; C–C contacts of 1.42–1.43 Å; Cu–Cu contacts of 2.47 Å.

The lowest states of the two searches for Na3Li3In3Ga3Cu4C2, in the potential:
group  atoms  Å³/atom  meV/atom
P1        18    17.65       0.0
P1        36    17.78       0.0
P1        36    17.79       0.3
P1        36    17.80       0.9
P1        36    17.96       4.0
P1        36    17.75       5.9
P1        36    18.05      11.1
P1        36    17.93      12.1
P1        36    17.75      12.5
P1        36    17.83      12.5
P1        36    17.80      12.6
P1        36    17.92      13.6

The lowest of them:
P1; a 4.045, b 7.339, c 11.358, α 106.7, β 100.0, γ 90.0
Na 0.649 0.226 0.086
Na 0.539 0.779 0.869
Na 0.140 0.611 0.068
Li 0.268 0.182 0.318
Li 0.716 0.932 0.220
Li 0.028 0.065 0.851
In 0.761 0.604 0.305
In 0.521 0.360 0.834
In 0.438 0.979 0.666
Ga 0.948 0.466 0.685
Ga 0.848 0.047 0.482
Ga 0.352 0.558 0.490
Cu 0.315 0.850 0.416
Cu 0.833 0.366 0.451
Cu 0.898 0.746 0.586
Cu 0.386 0.259 0.559
C 0.107 0.969 0.013
C 0.180 0.005 0.130
Na has 2 or 4 C at 2.70–2.87 Å; Li has 1 or 2 C at 2.12–2.41 Å; C–C contacts of 1.26 Å.

The lowest states of the two searches for Na3Li3In3Ga3Cu4, in the potential:
group  atoms  Å³/atom  meV/atom
P1        32    17.70       0.0
P1        32    17.71       1.9
P1        32    17.79       9.8
P1        32    17.80      11.7
P1        32    17.80      12.8
P1        32    17.76      14.1
P1        64    18.88      28.3
P1        64    19.03      28.3
P1        64    18.96      28.8
P1        64    18.96      28.9
P1        64    19.03      29.2
P1        32    19.04      29.3

The lowest of them:
P1; a 4.951, b 8.728, c 13.459, α 99.2, β 99.1, γ 90.0
Na 0.988 0.551 0.114
Na 0.633 0.826 0.478
Na 0.529 0.750 0.225
Na 0.476 0.050 0.113
Na 0.122 0.320 0.472
Na 0.026 0.249 0.225
Li 0.146 0.011 0.516
Li 0.609 0.412 0.847
Li 0.465 0.367 0.059
Li 0.319 0.680 0.782
Li 0.647 0.513 0.509
Li 0.955 0.864 0.060
In 0.091 0.625 0.374
In 0.906 0.187 0.990
In 0.058 0.937 0.297
In 0.589 0.125 0.377
In 0.446 0.685 0.986
In 0.556 0.435 0.294
Ga 0.133 0.410 0.887
Ga 0.949 0.456 0.698
Ga 0.669 0.190 0.601
Ga 0.126 0.920 0.881
Ga 0.478 0.961 0.701
Ga 0.178 0.689 0.591
Cu 0.224 0.213 0.689
Cu 0.438 0.456 0.659
Cu 0.890 0.661 0.877
Cu 0.725 0.708 0.688
Cu 0.981 0.942 0.676
Cu 0.382 0.159 0.873
Cu 0.634 0.910 0.882
Cu 0.842 0.164 0.790
Na has 9 to 13 neighbours at 2.82–3.55 Å (uncounted ones from 3.28); Li has 7 or 10 neighbours at 2.49–3.54 Å (uncounted ones from 2.99); In has 8 to 14 neighbours at 2.63–3.55 Å (uncounted ones from 3.11); Ga has 9 to 12 neighbours at 2.43–3.34 Å (uncounted ones from 2.83); Cu has 9 to 12 neighbours at 2.43–3.37 Å (uncounted ones from 2.88).

The lowest states of the two searches for Li4Ga3Cu, in the potential:
group  atoms  Å³/atom  meV/atom
C2/m      16    14.11       0.0
I-42d     16    14.13       1.1
Cm        24    14.11       1.3
P-4m2      8    14.10       1.7
P-4m2      8    14.10       1.7
Pm        32    14.11       2.4
Cm        24    14.12       3.2
Pmma      16    14.12       4.1
Cm        24    14.12       4.1
Cm        24    14.12       4.3
P2        32    14.12       4.4
R3m        8    14.12       7.4

The lowest of them:
C2/m; a 14.283, b 4.283, c 7.489, α 90.0, β 99.7, γ 90.0
Li 4i 0.784 0.000 0.605
Li 4i 0.973 0.500 0.157
Li 4i 0.785 0.500 0.084
Li 4i 0.972 0.000 0.658
Ga 4i 0.838 0.000 0.279
Ga 4i 0.904 0.500 0.478
Ga 4i 0.903 0.000 0.960
Cu 4i 0.845 0.500 0.782
Li has 8 to 11 neighbours at 2.55–3.08 Å (uncounted ones from 2.97); Ga has 11 or 13 neighbours at 2.56–3.00 Å (uncounted ones from 3.06); Cu has 10 neighbours at 2.55–3.05 Å (uncounted ones from 3.08).

The lowest states of the two searches for Li2GaCu, in the potential:
group   atoms  Å³/atom  meV/atom
F-43m       4    13.43       0.0
F-43m       4    13.43       0.0
R-3m       16    13.50       5.4
R-3m       16    13.50       5.4
R3m        16    13.50       5.7
R3m        16    13.50       5.7
R3m        16    13.53       6.2
R-3m        8    13.69       6.3
R-3m        8    13.69       6.3
Amm2       16    13.66       7.2
Pnnm       16    13.58       8.6
I4/mmm      8    13.92      10.2

The lowest of them:
F-43m; a 5.989, b 5.989, c 5.989, α 90.0, β 90.0, γ 90.0
Li 4a 0.000 0.000 0.000
Li 4d 0.250 0.250 0.750
Ga 4b 0.500 0.000 0.000
Cu 4c 0.250 0.250 0.250
Li has 8 or 14 neighbours at 2.59–2.99 Å (uncounted ones from 2.99); Ga has 14 neighbours at 2.59–2.99 Å; Cu has 14 neighbours at 2.59–2.99 Å.

The lowest states of the two searches for LiGaCu, in the potential:
group  atoms  Å³/atom  meV/atom
Pmmn      12    13.13       0.0
Cmcm       6    13.28       0.1
Cmcm       6    13.28       0.1
Cm        15    13.30       3.0
P-3m1      6    13.09       3.4
P-3m1      6    13.09       3.4
P3m1       9    13.26       6.5
P21/m     12    13.16       6.6
P21/m     12    13.16       6.6
P3m1      27    13.26       7.0
Cm        27    13.25       7.0
P3m1       6    13.10       8.2

The lowest of them:
Pmmn (origin choice 1); a 4.218, b 4.277, c 8.734, α 90.0, β 90.0, γ 90.0
Li 2a 0.000 0.000 0.673
Li 2b 0.500 0.000 0.839
Ga 2b 0.500 0.000 0.157
Ga 2b 0.000 0.500 0.501
Cu 2a 0.500 0.500 0.996
Cu 2a 0.000 0.000 0.331
Li has 9 or 14 neighbours at 2.54–3.00 Å (uncounted ones from 2.96); Ga has 9 neighbours at 2.50–2.96 Å (uncounted ones from 2.98, among them Ga); Cu has 14 neighbours at 2.50–3.00 Å.

The lowest states of the two searches for Na2LiIn3, in the potential:
group  atoms  Å³/atom  meV/atom
C2/m      12    22.46       0.0
C2/m      12    22.46       0.0
P-1       24    22.46       0.0
Cm        24    22.46       0.2
C2/m      24    22.48       0.5
P-1       24    22.48       0.9
Cm        24    22.48       0.9
P1        24    22.48       0.9
P1        24    22.47       1.0
P1        24    22.47       1.0
P1        24    22.47       1.1
P1        24    22.48       1.4

The lowest of them:
C2/m; a 16.656, b 5.017, c 7.131, α 90.0, β 115.2, γ 90.0
Na 4i 0.248 0.000 0.127
Na 4i 0.083 0.500 0.448
Li 4i 0.079 0.000 0.193
In 4i 0.085 0.500 0.972
In 4i 0.079 0.000 0.712
In 4i 0.243 0.000 0.612
Na has 8 or 11 neighbours at 3.06–3.49 Å (uncounted ones from 3.50); Li has 8 neighbours at 2.88–3.08 Å; In has 12 neighbours at 2.98–3.72 Å (uncounted ones from 3.43).

The lowest states of the two searches for NaInGaCu, in the potential:
group  atoms  Å³/atom  meV/atom
Amm2      16    19.21       0.0
Pnma      16    19.15       0.5
C2/m       8    19.22       0.7
C2/m       8    19.22       0.7
Cm        32    19.20       0.8
C2/m      16    19.19       1.4
Amm2      24    19.19       1.6
Cm        32    19.21       2.1
Pm        32    19.18       2.7
Cm        16    19.19       3.5
Cm        16    19.19       3.9
Cm        24    19.19       4.5

The lowest of them:
Amm2; a 14.691, b 4.238, c 9.874, α 90.0, β 90.0, γ 90.0
Na 2b 0.500 0.500 0.068
Na 4c 0.268 0.000 0.436
Na 2a 0.000 0.500 0.059
In 4c 0.163 0.000 0.142
In 4c 0.896 0.500 0.352
Ga 4c 0.357 0.000 0.148
Ga 4c 0.410 0.500 0.357
Cu 2b 0.500 0.000 0.286
Cu 4c 0.269 0.500 0.221
Cu 2a 0.000 0.000 0.271
Na has 11 to 14 neighbours at 2.79–3.65 Å (uncounted ones from 3.25); In has 12 neighbours at 2.71–3.32 Å; Ga has 9 neighbours at 2.47–3.25 Å (uncounted ones from 2.98); Cu has 9 neighbours at 2.47–3.01 Å.
